# A comparison of methods: K4TlSb6AuO18

The nominal charges in K4TlSb6AuO18 are K +1, Tl +1, Sb +5, Au +1 and O -2.

VASP's OUTCAR for polymorph F1, relaxed in r2SCAN+D3(BJ)
  FREE ENERGIE OF THE ION-ELECTRON SYSTEM (eV)
  ---------------------------------------------------
  free  energy   TOTEN  =      -899.96525650 eV
  energy  without entropy=     -899.96525650  energy(sigma->0) =     -899.96525650
 Edisp (eV)   -6.07110
  in kB      -2.84717    -2.80646    -2.68696    -0.00263     0.00570    -0.00928
  external pressure =       -2.78 kB  Pullay stress =        0.00 kB
 VOLUME and BASIS-vectors are now :
 -----------------------------------------------------------------------------
  energy-cutoff  :      600.00
  volume of cell :      930.16
      direct lattice vectors                 reciprocal lattice vectors
     9.283015220 -0.000018373 -0.001345675     0.107720049 -0.061882304 -0.023784300
     4.640570910  8.077884436  0.000186175     0.000000037  0.123794801 -0.001438356
     2.821523307  0.144117628 12.403825137     0.000011686 -0.000008572  0.080617733
  length of vectors
     9.283015318  9.315960250 12.721503123     0.126486053  0.123803157  0.080617734

VASP's OUTCAR for polymorph F1, relaxed in r2SCAN+D4
  FREE ENERGIE OF THE ION-ELECTRON SYSTEM (eV)
  ---------------------------------------------------
  free  energy   TOTEN  =      -898.64866349 eV
  energy  without entropy=     -898.64866349  energy(sigma->0) =     -898.64866349
  Edisp (eV):   -4.73356
  in kB      -2.06009    -2.03731    -1.81131    -0.01670    -0.00395    -0.01081
  external pressure =       -1.97 kB  Pullay stress =        0.00 kB
 VOLUME and BASIS-vectors are now :
 -----------------------------------------------------------------------------
  energy-cutoff  :      600.00
  volume of cell :      933.78
      direct lattice vectors                 reciprocal lattice vectors
     9.291341830 -0.000157435 -0.002074510     0.107620736 -0.061815700 -0.023726097
     4.644612380  8.086149886  0.000235454     0.000001774  0.123667273 -0.001441839
     2.823080113  0.144857573 12.427981320     0.000017964 -0.000012661  0.080459657
  length of vectors
     9.291342063  9.325140438 12.745410340     0.126357949  0.123675678  0.080459660

VASP's OUTCAR for polymorph F1, relaxed in r2SCAN+rVV10
  FREE ENERGIE OF THE ION-ELECTRON SYSTEM (eV)
  ---------------------------------------------------
  free  energy   TOTEN  =      -878.07565962 eV
  energy  without entropy=     -878.07565962  energy(sigma->0) =     -878.07565962
  in kB      -1.48659    -1.44380    -1.36927    -0.02167    -0.00557     0.01983
  external pressure =       -1.43 kB  Pullay stress =        0.00 kB
 VOLUME and BASIS-vectors are now :
 -----------------------------------------------------------------------------
  energy-cutoff  :      600.00
  volume of cell :      929.80
      direct lattice vectors                 reciprocal lattice vectors
     9.283064355  0.000092620 -0.003615157     0.107714363 -0.061870859 -0.023890251
     4.640531868  8.078023943  0.002413373    -0.000001765  0.123794072 -0.001361099
     2.828163073  0.136357390 12.398247266     0.000031408 -0.000042138  0.080649861
  length of vectors
     9.283065060  9.316062080 12.717453951     0.126495578  0.123801554  0.080649878

VASP's OUTCAR for polymorph F1-1, relaxed in r2SCAN+D3(BJ)
  FREE ENERGIE OF THE ION-ELECTRON SYSTEM (eV)
  ---------------------------------------------------
  free  energy   TOTEN  =      -899.97375467 eV
  energy  without entropy=     -899.97375467  energy(sigma->0) =     -899.97375467
 Edisp (eV)   -6.07175
  in kB      -1.71212    -1.72142    -1.57101     0.01209    -0.00833    -0.01560
  external pressure =       -1.67 kB  Pullay stress =        0.00 kB
 VOLUME and BASIS-vectors are now :
 -----------------------------------------------------------------------------
  energy-cutoff  :      600.00
  volume of cell :      930.06
      direct lattice vectors                 reciprocal lattice vectors
     9.281783091 -0.000230152 -0.001530290     0.107744396  0.061894986  0.029971053
    -4.640229465  8.077752041 -0.000454747     0.000007728  0.123802848  0.028251936
    -1.824631622 -2.830867757 12.405648458     0.000013291  0.000012173  0.080613175
  length of vectors
     9.281783220  9.315675377 12.854695892     0.127820609  0.126985499  0.080613177

VASP's OUTCAR for polymorph F1-1, relaxed in r2SCAN+D4
  FREE ENERGIE OF THE ION-ELECTRON SYSTEM (eV)
  ---------------------------------------------------
  free  energy   TOTEN  =      -898.65794275 eV
  energy  without entropy=     -898.65794275  energy(sigma->0) =     -898.65794275
  Edisp (eV):   -4.73314
  in kB      -1.56170    -1.57322    -1.31257     0.01470    -0.00774    -0.01623
  external pressure =       -1.48 kB  Pullay stress =        0.00 kB
 VOLUME and BASIS-vectors are now :
 -----------------------------------------------------------------------------
  energy-cutoff  :      600.00
  volume of cell :      933.87
      direct lattice vectors                 reciprocal lattice vectors
     9.290383902 -0.000040499 -0.002363567     0.107646061  0.061829245  0.029922854
    -4.644364018  8.086282608 -0.000710408     0.000007714  0.123673128  0.028202849
    -1.827491606 -2.834957803 12.432155412     0.000020466  0.000018822  0.080443875
  length of vectors
     9.290384203  9.325131852 12.881583734     0.127694585  0.126848111  0.080443880

VASP's OUTCAR for polymorph F1-1, relaxed in r2SCAN+rVV10
  FREE ENERGIE OF THE ION-ELECTRON SYSTEM (eV)
  ---------------------------------------------------
  free  energy   TOTEN  =      -878.08377347 eV
  energy  without entropy=     -878.08377347  energy(sigma->0) =     -878.08377347
  in kB      -1.63859    -1.62414    -1.57091     0.00950     0.02058     0.02249
  external pressure =       -1.61 kB  Pullay stress =        0.00 kB
 VOLUME and BASIS-vectors are now :
 -----------------------------------------------------------------------------
  energy-cutoff  :      600.00
  volume of cell :      929.76
      direct lattice vectors                 reciprocal lattice vectors
     9.281882059 -0.000062500 -0.004727745     0.107752408  0.061893797  0.029881666
    -4.640025215  8.077944160 -0.000025045     0.000015201  0.123802693  0.028206910
    -1.816378818 -2.825457839 12.402170029     0.000041076  0.000023844  0.080642499
  length of vectors
     9.281883263  9.315740221 12.848979159     0.127805859  0.126975339  0.080642513

VASP's OUTCAR for polymorph F1-2, relaxed in r2SCAN+D3(BJ)
  FREE ENERGIE OF THE ION-ELECTRON SYSTEM (eV)
  ---------------------------------------------------
  free  energy   TOTEN  =      -899.96724880 eV
  energy  without entropy=     -899.96724880  energy(sigma->0) =     -899.96724880
 Edisp (eV)   -6.07153
  in kB      -1.91259    -1.91493    -1.59624    -0.02485    -0.02203    -0.01757
  external pressure =       -1.81 kB  Pullay stress =        0.00 kB
 VOLUME and BASIS-vectors are now :
 -----------------------------------------------------------------------------
  energy-cutoff  :      600.00
  volume of cell :      930.09
      direct lattice vectors                 reciprocal lattice vectors
     9.282358253 -0.001016335 -0.000098252     0.107738324  0.061909325  0.028503584
    -4.641724932  8.078117254 -0.000670984     0.000013824  0.123801275  0.025411028
    -1.818882566 -2.545976899 12.404863624     0.000000854  0.000007187  0.080615143
  length of vectors
     9.282358309  9.316737044 12.793395706     0.127486334  0.126382263  0.080615143

VASP's OUTCAR for polymorph F1-2, relaxed in r2SCAN+D4
  FREE ENERGIE OF THE ION-ELECTRON SYSTEM (eV)
  ---------------------------------------------------
  free  energy   TOTEN  =      -898.64951039 eV
  energy  without entropy=     -898.64951039  energy(sigma->0) =     -898.64951039
  Edisp (eV):   -4.74467
  in kB       0.00235    -0.02896     0.31326    -0.01809     0.00879    -0.00137
  external pressure =        0.10 kB  Pullay stress =        0.00 kB
 VOLUME and BASIS-vectors are now :
 -----------------------------------------------------------------------------
  energy-cutoff  :      600.00
  volume of cell :      931.50
      direct lattice vectors                 reciprocal lattice vectors
     9.285701483 -0.001213477 -0.001198756     0.107704222  0.061883092  0.028493461
    -4.643567968  8.081791407  0.000197677     0.000019449  0.123745497  0.025387934
    -1.820953491 -2.546576069 12.413878938     0.000010400  0.000004005  0.080557346
  length of vectors
     9.285701639  9.320840942 12.802550979     0.127442512  0.126322981  0.080557347

VASP's OUTCAR for polymorph F1-2, relaxed in r2SCAN+rVV10
  FREE ENERGIE OF THE ION-ELECTRON SYSTEM (eV)
  ---------------------------------------------------
  free  energy   TOTEN  =      -878.07780689 eV
  energy  without entropy=     -878.07780689  energy(sigma->0) =     -878.07780689
  in kB      -1.86938    -1.82847    -1.86506    -0.04235    -0.01131     0.00634
  external pressure =       -1.85 kB  Pullay stress =        0.00 kB
 VOLUME and BASIS-vectors are now :
 -----------------------------------------------------------------------------
  energy-cutoff  :      600.00
  volume of cell :      929.63
      direct lattice vectors                 reciprocal lattice vectors
     9.282860139  0.001682182  0.008722898     0.107739405 -0.061888074 -0.002948296
     4.640311475  8.078299584 -0.002038453     0.000001542  0.123781104 -0.025511565
     1.807017118  2.555174279 12.397713918    -0.000075804  0.000063896  0.080657912
  length of vectors
     9.282864390  9.316191224 12.786615536     0.124284374  0.126382759  0.080657973

VASP's OUTCAR for polymorph S15, relaxed in r2SCAN+D3(BJ)
  FREE ENERGIE OF THE ION-ELECTRON SYSTEM (eV)
  ---------------------------------------------------
  free  energy   TOTEN  =      -899.91988310 eV
  energy  without entropy=     -899.91988310  energy(sigma->0) =     -899.91988310
 Edisp (eV)   -6.07286
  in kB      -1.42500    -1.40916    -1.14009    -0.00312    -0.01711     0.00294
  external pressure =       -1.32 kB  Pullay stress =        0.00 kB
 VOLUME and BASIS-vectors are now :
 -----------------------------------------------------------------------------
  energy-cutoff  :      600.00
  volume of cell :      929.94
      direct lattice vectors                 reciprocal lattice vectors
     9.304979991  0.000359835  0.000719024     0.107472401 -0.061724290 -0.008799395
     4.636859220  8.073938487 -0.002696383    -0.000003774  0.123853068 -0.013145652
     1.768041900  1.313848642 12.378047751    -0.000006244  0.000030565  0.080785832
  length of vectors
     9.304980026  9.310690275 12.572519101     0.124248276  0.124548748  0.080785838

VASP's OUTCAR for polymorph S15, relaxed in r2SCAN+D4
  FREE ENERGIE OF THE ION-ELECTRON SYSTEM (eV)
  ---------------------------------------------------
  free  energy   TOTEN  =      -898.60215419 eV
  energy  without entropy=     -898.60215419  energy(sigma->0) =     -898.60215419
  Edisp (eV):   -4.73540
  in kB      -1.83425    -1.81432    -1.64830     0.00023    -0.00509    -0.00725
  external pressure =       -1.77 kB  Pullay stress =        0.00 kB
 VOLUME and BASIS-vectors are now :
 -----------------------------------------------------------------------------
  energy-cutoff  :      600.00
  volume of cell :      933.34
      direct lattice vectors                 reciprocal lattice vectors
     9.312560733 -0.000023361  0.003100287     0.107384630 -0.061657804 -0.008815000
     4.640304161  8.081953916 -0.002063156     0.000004676  0.123726423 -0.013113345
     1.772593220  1.314268000 12.400952265    -0.000026846  0.000035999  0.080638991
  length of vectors
     9.312561249  9.319356527 12.595753419     0.124140436  0.124419402  0.080639003

VASP's OUTCAR for polymorph S15, relaxed in r2SCAN+rVV10
  FREE ENERGIE OF THE ION-ELECTRON SYSTEM (eV)
  ---------------------------------------------------
  free  energy   TOTEN  =      -878.03094402 eV
  energy  without entropy=     -878.03094402  energy(sigma->0) =     -878.03094402
  in kB      -1.76144    -1.77412    -1.76154    -0.00328     0.01382    -0.01609
  external pressure =       -1.77 kB  Pullay stress =        0.00 kB
 VOLUME and BASIS-vectors are now :
 -----------------------------------------------------------------------------
  energy-cutoff  :      600.00
  volume of cell :      929.60
      direct lattice vectors                 reciprocal lattice vectors
     9.306059555  0.000355196 -0.000668967     0.107458593 -0.061718266 -0.008756036
     4.636776620  8.073641715 -0.003389033    -0.000005680  0.123857546 -0.013245274
     1.768078510  1.323164008 12.372247354     0.000005809  0.000030590  0.080821958
  length of vectors
     9.306059586  9.310392014 12.567790944     0.124230277  0.124563754  0.080821964

VASP's OUTCAR for polymorph S28, relaxed in r2SCAN+D3(BJ)
  FREE ENERGIE OF THE ION-ELECTRON SYSTEM (eV)
  ---------------------------------------------------
  free  energy   TOTEN  =      -899.90795426 eV
  energy  without entropy=     -899.90795426  energy(sigma->0) =     -899.90795426
 Edisp (eV)   -6.07525
  in kB      -2.61017    -2.53146    -2.21590    -0.03343     0.00354     0.00466
  external pressure =       -2.45 kB  Pullay stress =        0.00 kB
 VOLUME and BASIS-vectors are now :
 -----------------------------------------------------------------------------
  energy-cutoff  :      600.00
  volume of cell :      929.89
      direct lattice vectors                 reciprocal lattice vectors
     9.286829565  0.000500440  0.000110829     0.107683026 -0.061818251 -0.026827598
     4.637065013  8.077383893  0.000128368    -0.000006670  0.123806292 -0.000148550
     3.097112377  0.015041266 12.396808902    -0.000000963 -0.000000729  0.080666162
  length of vectors
     9.286829579  9.313780248 12.777840282     0.127030903  0.123806381  0.080666162

VASP's OUTCAR for polymorph S28, relaxed in r2SCAN+D4
  FREE ENERGIE OF THE ION-ELECTRON SYSTEM (eV)
  ---------------------------------------------------
  free  energy   TOTEN  =      -898.58869035 eV
  energy  without entropy=     -898.58869035  energy(sigma->0) =     -898.58869035
  Edisp (eV):   -4.74110
  in kB      -1.80567    -1.79313    -1.58286    -0.02171    -0.01738     0.01232
  external pressure =       -1.73 kB  Pullay stress =        0.00 kB
 VOLUME and BASIS-vectors are now :
 -----------------------------------------------------------------------------
  energy-cutoff  :      600.00
  volume of cell :      932.50
      direct lattice vectors                 reciprocal lattice vectors
     9.293913273  0.000936986  0.000190235     0.107604079 -0.061771795 -0.026795993
     4.640981452  8.084322500  0.000202429    -0.000012468  0.123703365 -0.000148896
     3.099581245  0.015251894 12.411760379    -0.000001649 -0.000001071  0.080569162
  length of vectors
     9.293913322  9.321747645 12.792944626     0.126934698  0.123703455  0.080569162

VASP's OUTCAR for polymorph S28, relaxed in r2SCAN+rVV10
  FREE ENERGIE OF THE ION-ELECTRON SYSTEM (eV)
  ---------------------------------------------------
  free  energy   TOTEN  =      -878.01848460 eV
  energy  without entropy=     -878.01848460  energy(sigma->0) =     -878.01848460
  in kB      -1.27753    -1.28460    -1.28781    -0.00262    -0.00902     0.00634
  external pressure =       -1.28 kB  Pullay stress =        0.00 kB
 VOLUME and BASIS-vectors are now :
 -----------------------------------------------------------------------------
  energy-cutoff  :      600.00
  volume of cell :      928.59
      direct lattice vectors                 reciprocal lattice vectors
     9.284530144  0.002669774  0.000691706     0.107725810 -0.061789668 -0.026836075
     4.633158960  8.078144974 -0.001307656    -0.000035589  0.123811180 -0.000172941
     3.095268576  0.018186717 12.383202807    -0.000006021  0.000016526  0.080756033
  length of vectors
     9.284530553  9.312496436 12.764197197     0.127055059  0.123811306  0.080756035

VASP's OUTCAR for polymorph S23, relaxed in r2SCAN+D3(BJ)
  FREE ENERGIE OF THE ION-ELECTRON SYSTEM (eV)
  ---------------------------------------------------
  free  energy   TOTEN  =      -899.83864041 eV
  energy  without entropy=     -899.83864041  energy(sigma->0) =     -899.83864041
 Edisp (eV)   -6.00146
  in kB      -3.21625    -3.22767    -2.97483     0.03319     0.00389    -0.01252
  external pressure =       -3.14 kB  Pullay stress =        0.00 kB
 VOLUME and BASIS-vectors are now :
 -----------------------------------------------------------------------------
  energy-cutoff  :      600.00
  volume of cell :      941.03
      direct lattice vectors                 reciprocal lattice vectors
     9.275012763  0.000462596 -0.000191623     0.107813862  0.061829213  0.018513416
    -4.636604111  8.085098236 -0.000273651    -0.000005949  0.123681284  0.010649747
    -1.535095507 -1.080582143 12.548528173     0.000001646  0.000003641  0.079691136
  length of vectors
     9.275012777  9.320242016 12.688173047     0.125655987  0.124138943  0.079691136

VASP's OUTCAR for polymorph S23, relaxed in r2SCAN+D4
  FREE ENERGIE OF THE ION-ELECTRON SYSTEM (eV)
  ---------------------------------------------------
  free  energy   TOTEN  =      -898.53142398 eV
  energy  without entropy=     -898.53142398  energy(sigma->0) =     -898.53142398
  Edisp (eV):   -4.66931
  in kB      -3.85459    -3.89780    -3.65513     0.03582    -0.01601    -0.00865
  external pressure =       -3.80 kB  Pullay stress =        0.00 kB
 VOLUME and BASIS-vectors are now :
 -----------------------------------------------------------------------------
  energy-cutoff  :      600.00
  volume of cell :      946.46
      direct lattice vectors                 reciprocal lattice vectors
     9.285924416  0.000861806 -0.000178059     0.107684494  0.061750548  0.018448524
    -4.641711245  8.094515712 -0.000024851    -0.000011261  0.123534011  0.010609737
    -1.536929276 -1.081536595 12.591193244     0.000001523  0.000001117  0.079420872
  length of vectors
     9.285924458  9.330952143 12.730672422     0.125496727  0.123988784  0.079420872

VASP's OUTCAR for polymorph S23, relaxed in r2SCAN+rVV10
  FREE ENERGIE OF THE ION-ELECTRON SYSTEM (eV)
  ---------------------------------------------------
  free  energy   TOTEN  =      -877.94289081 eV
  energy  without entropy=     -877.94289081  energy(sigma->0) =     -877.94289081
  in kB      -1.70133    -1.74176    -2.12753     0.05327     0.01782    -0.01729
  external pressure =       -1.86 kB  Pullay stress =        0.00 kB
 VOLUME and BASIS-vectors are now :
 -----------------------------------------------------------------------------
  energy-cutoff  :      600.00
  volume of cell :      938.31
      direct lattice vectors                 reciprocal lattice vectors
     9.268463066 -0.000922149 -0.000264569     0.107899436  0.061849709  0.018534803
    -4.632928925  8.082425906 -0.000284513     0.000012615  0.123732836  0.010656528
    -1.533447874 -1.078684157 12.526405703     0.000002279  0.000004117  0.079831993
  length of vectors
     9.268463116  9.316095697 12.665933117     0.125742649  0.124190887  0.079831993

VASP's OUTCAR for polymorph S33, relaxed in r2SCAN+D3(BJ)
  FREE ENERGIE OF THE ION-ELECTRON SYSTEM (eV)
  ---------------------------------------------------
  free  energy   TOTEN  =      -899.82789893 eV
  energy  without entropy=     -899.82789893  energy(sigma->0) =     -899.82789893
 Edisp (eV)   -6.00868
  in kB      -1.72351    -1.71627    -1.55769    -0.02184    -0.00251     0.01333
  external pressure =       -1.67 kB  Pullay stress =        0.00 kB
 VOLUME and BASIS-vectors are now :
 -----------------------------------------------------------------------------
  energy-cutoff  :      600.00
  volume of cell :      939.87
      direct lattice vectors                 reciprocal lattice vectors
     9.270580137  0.000011505 -0.000785361     0.107868878 -0.061828968  0.008101683
     4.632388435  8.081636559 -0.001394023    -0.000003758  0.123732129 -0.042546400
     1.530263481  4.313450585 12.544108909     0.000006753  0.000009879  0.079714475
  length of vectors
     9.270580170  9.315142191 13.352985831     0.124595960  0.130842791  0.079714476

VASP's OUTCAR for polymorph S33, relaxed in r2SCAN+D4
  FREE ENERGIE OF THE ION-ELECTRON SYSTEM (eV)
  ---------------------------------------------------
  free  energy   TOTEN  =      -898.52225479 eV
  energy  without entropy=     -898.52225479  energy(sigma->0) =     -898.52225479
  Edisp (eV):   -4.68072
  in kB      -1.43264    -1.41200    -1.16682    -0.02769    -0.01236     0.01066
  external pressure =       -1.34 kB  Pullay stress =        0.00 kB
 VOLUME and BASIS-vectors are now :
 -----------------------------------------------------------------------------
  energy-cutoff  :      600.00
  volume of cell :      943.88
      direct lattice vectors                 reciprocal lattice vectors
     9.278784073  0.000212399 -0.000545460     0.107774631 -0.061774316  0.008078290
     4.636663012  8.089179723 -0.001373932    -0.000005325  0.123617772 -0.042440645
     1.532036637  4.317302897 12.574908021     0.000004674  0.000010827  0.079519158
  length of vectors
     9.278784092  9.323812222 13.383368495     0.124485726  0.130700276  0.079519159

VASP's OUTCAR for polymorph S33, relaxed in r2SCAN+rVV10
  FREE ENERGIE OF THE ION-ELECTRON SYSTEM (eV)
  ---------------------------------------------------
  free  energy   TOTEN  =      -877.93175115 eV
  energy  without entropy=     -877.93175115  energy(sigma->0) =     -877.93175115
  in kB      -1.77592    -1.77292    -2.18144    -0.01503    -0.00196     0.02552
  external pressure =       -1.91 kB  Pullay stress =        0.00 kB
 VOLUME and BASIS-vectors are now :
 -----------------------------------------------------------------------------
  energy-cutoff  :      600.00
  volume of cell :      939.15
      direct lattice vectors                 reciprocal lattice vectors
     9.268556186  0.000126502  0.001134005     0.107891522 -0.061823981  0.008104789
     4.631255848  8.082504175  0.002386997     0.000003519  0.123734585 -0.042561747
     1.529392895  4.312631686 12.537715393    -0.000009759 -0.000017965  0.079766718
  length of vectors
     9.268556257  9.315331995 13.346615375     0.124613293  0.130850104  0.079766720

VASP's OUTCAR for polymorph S68, relaxed in r2SCAN+D3(BJ)
  FREE ENERGIE OF THE ION-ELECTRON SYSTEM (eV)
  ---------------------------------------------------
  free  energy   TOTEN  =      -899.78077329 eV
  energy  without entropy=     -899.78077329  energy(sigma->0) =     -899.78077329
 Edisp (eV)   -6.00626
  in kB      -0.40574    -0.34619     0.19841     0.00760    -0.02376     0.00215
  external pressure =       -0.18 kB  Pullay stress =        0.00 kB
 VOLUME and BASIS-vectors are now :
 -----------------------------------------------------------------------------
  energy-cutoff  :      600.00
  volume of cell :      940.26
      direct lattice vectors                 reciprocal lattice vectors
     9.283730038 -0.001234374  0.000121013     0.107723410  0.061644477  0.008529016
    -4.617740694  8.069249920  0.001650923     0.000016294  0.123933685  0.014151527
    -0.173637083 -1.433251623 12.552072315    -0.000001041 -0.000016895  0.079666176
  length of vectors
     9.283730121  9.297113859 12.634828034     0.124407069  0.124739025  0.079666178

VASP's OUTCAR for polymorph S68, relaxed in r2SCAN+D4
  FREE ENERGIE OF THE ION-ELECTRON SYSTEM (eV)
  ---------------------------------------------------
  free  energy   TOTEN  =      -898.47722814 eV
  energy  without entropy=     -898.47722814  energy(sigma->0) =     -898.47722814
  Edisp (eV):   -4.68007
  in kB      -1.25252    -1.20393    -0.93414     0.00116     0.00994    -0.00228
  external pressure =       -1.13 kB  Pullay stress =        0.00 kB
 VOLUME and BASIS-vectors are now :
 -----------------------------------------------------------------------------
  energy-cutoff  :      600.00
  volume of cell :      944.34
      direct lattice vectors                 reciprocal lattice vectors
     9.291031662 -0.001367570 -0.000619319     0.107640306  0.061586751  0.008510974
    -4.621487431  8.076997924  0.002615654     0.000019165  0.123814774  0.014105804
    -0.174753795 -1.433688448 12.584547900     0.000005293 -0.000022704  0.079460016
  length of vectors
     9.291031784  9.305699779 12.667156244     0.124305270  0.124615699  0.079460019

VASP's OUTCAR for polymorph S68, relaxed in r2SCAN+rVV10
  FREE ENERGIE OF THE ION-ELECTRON SYSTEM (eV)
  ---------------------------------------------------
  free  energy   TOTEN  =      -877.88283659 eV
  energy  without entropy=     -877.88283659  energy(sigma->0) =     -877.88283659
  in kB      -2.16363    -2.07004    -1.93143     0.01841    -0.02548     0.01915
  external pressure =       -2.06 kB  Pullay stress =        0.00 kB
 VOLUME and BASIS-vectors are now :
 -----------------------------------------------------------------------------
  energy-cutoff  :      600.00
  volume of cell :      939.92
      direct lattice vectors                 reciprocal lattice vectors
     9.284766654  0.000593943 -0.001817261     0.107701016  0.061648672  0.008482925
    -4.617701248  8.067833394 -0.004727237    -0.000005170  0.123954316  0.014097155
    -0.171464143 -1.427099805 12.548226758     0.000015596  0.000055625  0.079699074
  length of vectors
     9.284766851  9.295865900 12.630281413     0.124386605  0.124753365  0.079699095

VASP's OUTCAR for KSbO3, relaxed in r2SCAN+D3(BJ)
  FREE ENERGIE OF THE ION-ELECTRON SYSTEM (eV)
  ---------------------------------------------------
  free  energy   TOTEN  =      -740.04952725 eV
  energy  without entropy=     -740.04952725  energy(sigma->0) =     -740.04952725
 Edisp (eV)   -6.18419
  in kB      -3.24065    -3.24065    -3.24065     0.00000    -0.00000    -0.00000
  external pressure =       -3.24 kB  Pullay stress =        0.00 kB
 VOLUME and BASIS-vectors are now :
 -----------------------------------------------------------------------------
  energy-cutoff  :      600.00
  volume of cell :      882.16
      direct lattice vectors                 reciprocal lattice vectors
     9.590663469  0.000000000  0.000000000     0.104268073  0.000000000  0.000000000
     0.000000000  9.590663469  0.000000000     0.000000000  0.104268073  0.000000000
     0.000000000  0.000000000  9.590663469     0.000000000  0.000000000  0.104268073
  length of vectors
     9.590663469  9.590663469  9.590663469     0.104268073  0.104268073  0.104268073

VASP's OUTCAR for KSbO3, relaxed in r2SCAN+D4
  FREE ENERGIE OF THE ION-ELECTRON SYSTEM (eV)
  ---------------------------------------------------
  free  energy   TOTEN  =      -738.25677146 eV
  energy  without entropy=     -738.25677146  energy(sigma->0) =     -738.25677146
  Edisp (eV):   -4.37377
  in kB      -2.58002    -2.58002    -2.58002     0.00000     0.00000     0.00000
  external pressure =       -2.58 kB  Pullay stress =        0.00 kB
 VOLUME and BASIS-vectors are now :
 -----------------------------------------------------------------------------
  energy-cutoff  :      600.00
  volume of cell :      885.30
      direct lattice vectors                 reciprocal lattice vectors
     9.602049402 -0.000000000  0.000000000     0.104144434  0.000000000  0.000000000
     0.000000000  9.602049402  0.000000000     0.000000000  0.104144434 -0.000000000
     0.000000000  0.000000000  9.602049402    -0.000000000  0.000000000  0.104144434
  length of vectors
     9.602049402  9.602049402  9.602049402     0.104144434  0.104144434  0.104144434

VASP's OUTCAR for KSbO3, relaxed in r2SCAN+rVV10
  FREE ENERGIE OF THE ION-ELECTRON SYSTEM (eV)
  ---------------------------------------------------
  free  energy   TOTEN  =      -719.48823931 eV
  energy  without entropy=     -719.48823931  energy(sigma->0) =     -719.48823931
  in kB       0.38552     0.38552     0.38552    -0.00000    -0.00000     0.00000
  external pressure =        0.39 kB  Pullay stress =        0.00 kB
 VOLUME and BASIS-vectors are now :
 -----------------------------------------------------------------------------
  energy-cutoff  :      600.00
  volume of cell :      882.59
      direct lattice vectors                 reciprocal lattice vectors
     9.592231775 -0.000000000  0.000000000     0.104251026  0.000000000  0.000000000
     0.000000000  9.592231775  0.000000000     0.000000000  0.104251026 -0.000000000
     0.000000000  0.000000000  9.592231775    -0.000000000  0.000000000  0.104251026
  length of vectors
     9.592231775  9.592231775  9.592231775     0.104251026  0.104251026  0.104251026

VASP's OUTCAR for TlSbO3, relaxed in r2SCAN+D3(BJ)
  FREE ENERGIE OF THE ION-ELECTRON SYSTEM (eV)
  ---------------------------------------------------
  free  energy   TOTEN  =      -208.59606360 eV
  energy  without entropy=     -208.59606360  energy(sigma->0) =     -208.59606360
 Edisp (eV)   -0.95202
  in kB      -0.29748    -0.29748     0.07560    -0.00002     0.00000     0.00000
  external pressure =       -0.17 kB  Pullay stress =        0.00 kB
 VOLUME and BASIS-vectors are now :
 -----------------------------------------------------------------------------
  energy-cutoff  :      600.00
  volume of cell :      174.53
      direct lattice vectors                 reciprocal lattice vectors
     2.665488647  4.616761763  0.000000000     0.187582866  0.108301018  0.047005557
    -2.665488647  4.616761763  0.000000000    -0.187582866  0.108301018  0.047005557
     0.000000000 -3.077841175  7.091360116    -0.000000000 -0.000000000  0.141016672
  length of vectors
     5.330977293  5.330977293  7.730491226     0.221643779  0.221643779  0.141016672

VASP's OUTCAR for TlSbO3, relaxed in r2SCAN+D4
  FREE ENERGIE OF THE ION-ELECTRON SYSTEM (eV)
  ---------------------------------------------------
  free  energy   TOTEN  =      -208.58162098 eV
  energy  without entropy=     -208.58162098  energy(sigma->0) =     -208.58162098
  Edisp (eV):   -0.92019
  in kB      -1.31102    -1.31102    -1.04741    -0.00001    -0.00000     0.00000
  external pressure =       -1.22 kB  Pullay stress =        0.00 kB
 VOLUME and BASIS-vectors are now :
 -----------------------------------------------------------------------------
  energy-cutoff  :      600.00
  volume of cell :      181.14
      direct lattice vectors                 reciprocal lattice vectors
     2.667457239  4.620171465  0.000000000     0.187444429  0.108221092  0.045357634
    -2.667457239  4.620171465  0.000000000    -0.187444429  0.108221092  0.045357634
     0.000000000 -3.080114310  7.349001858    -0.000000000 -0.000000000  0.136072901
  length of vectors
     5.334914478  5.334914478  7.968370754     0.221143695  0.221143695  0.136072901

VASP's OUTCAR for TlSbO3, relaxed in r2SCAN+rVV10
  FREE ENERGIE OF THE ION-ELECTRON SYSTEM (eV)
  ---------------------------------------------------
  free  energy   TOTEN  =      -204.64904109 eV
  energy  without entropy=     -204.64904109  energy(sigma->0) =     -204.64904109
  in kB      -1.35347    -1.35347    -1.68205    -0.00002    -0.00000     0.00000
  external pressure =       -1.46 kB  Pullay stress =        0.00 kB
 VOLUME and BASIS-vectors are now :
 -----------------------------------------------------------------------------
  energy-cutoff  :      600.00
  volume of cell :      173.22
      direct lattice vectors                 reciprocal lattice vectors
    -5.329498175  0.000000000  0.000000000    -0.187634927 -0.108331075  0.094670218
     2.664749088 -4.615480809 -0.000000000    -0.000000000 -0.216662151  0.047335109
     2.664749088  1.538493603  7.041989335     0.000000000 -0.000000000  0.142005327
  length of vectors
     5.329498175  5.329498175  7.684885429     0.236442251  0.221772632  0.142005327

VASP's OUTCAR for Au, relaxed in r2SCAN+D3(BJ)
  FREE ENERGIE OF THE ION-ELECTRON SYSTEM (eV)
  ---------------------------------------------------
  free  energy   TOTEN  =       -50.19988964 eV
  energy  without entropy=      -50.19871624  energy(sigma->0) =      -50.19930294
 Edisp (eV)   -0.31225
  in kB      -0.00327    -0.00327    -0.00327     0.00000    -0.00000     0.00000
  external pressure =       -0.00 kB  Pullay stress =        0.00 kB
 VOLUME and BASIS-vectors are now :
 -----------------------------------------------------------------------------
  energy-cutoff  :      600.00
  volume of cell :       17.21
      direct lattice vectors                 reciprocal lattice vectors
     0.000000000  2.049155193  2.049155193    -0.244002993  0.244002993  0.244002993
     2.049155193  0.000000000  2.049155193     0.244002993 -0.244002993  0.244002993
     2.049155193  2.049155193  0.000000000     0.244002993  0.244002993 -0.244002993
  length of vectors
     2.897943065  2.897943065  2.897943065     0.422625581  0.422625581  0.422625581

VASP's OUTCAR for Au, relaxed in r2SCAN+D4
  FREE ENERGIE OF THE ION-ELECTRON SYSTEM (eV)
  ---------------------------------------------------
  free  energy   TOTEN  =       -50.11565613 eV
  energy  without entropy=      -50.11439968  energy(sigma->0) =      -50.11502791
  Edisp (eV):   -0.22613
  in kB       0.03912     0.03912     0.03912     0.00000    -0.00000    -0.00000
  external pressure =        0.04 kB  Pullay stress =        0.00 kB
 VOLUME and BASIS-vectors are now :
 -----------------------------------------------------------------------------
  energy-cutoff  :      600.00
  volume of cell :       17.33
      direct lattice vectors                 reciprocal lattice vectors
    -0.000000000  2.053961298  2.053961298    -0.243432045  0.243432045  0.243432045
     2.053961298  0.000000000  2.053961298     0.243432045 -0.243432045  0.243432045
     2.053961298  2.053961298  0.000000000     0.243432045  0.243432045 -0.243432045
  length of vectors
     2.904739924  2.904739924  2.904739924     0.421636671  0.421636671  0.421636671

VASP's OUTCAR for Au, relaxed in r2SCAN+rVV10
  FREE ENERGIE OF THE ION-ELECTRON SYSTEM (eV)
  ---------------------------------------------------
  free  energy   TOTEN  =       -49.42732926 eV
  energy  without entropy=      -49.42616335  energy(sigma->0) =      -49.42674630
  in kB      -0.28777    -0.28777    -0.28777     0.00000    -0.00000    -0.00000
  external pressure =       -0.29 kB  Pullay stress =        0.00 kB
 VOLUME and BASIS-vectors are now :
 -----------------------------------------------------------------------------
  energy-cutoff  :      600.00
  volume of cell :       17.27
      direct lattice vectors                 reciprocal lattice vectors
    -0.000000000  2.051378693  2.051378693    -0.243738517  0.243738517  0.243738517
     2.051378693 -0.000000000  2.051378693     0.243738517 -0.243738517  0.243738517
     2.051378693  2.051378693  0.000000000     0.243738517  0.243738517 -0.243738517
  length of vectors
     2.901087569  2.901087569  2.901087569     0.422167495  0.422167495  0.422167495

VASP's OUTCAR for KSb5O13, relaxed in r2SCAN+D3(BJ)
  FREE ENERGIE OF THE ION-ELECTRON SYSTEM (eV)
  ---------------------------------------------------
  free  energy   TOTEN  =      -494.02518277 eV
  energy  without entropy=     -494.02518277  energy(sigma->0) =     -494.02518277
 Edisp (eV)   -3.93489
  in kB      -1.72576    -1.74435    -1.62168     0.00000     0.00000     0.00000
  external pressure =       -1.70 kB  Pullay stress =        0.00 kB
 VOLUME and BASIS-vectors are now :
 -----------------------------------------------------------------------------
  energy-cutoff  :      600.00
  volume of cell :      495.86
      direct lattice vectors                 reciprocal lattice vectors
     3.297427337 -4.472865765  0.000000000     0.151633364 -0.111785157  0.000000000
     3.297427337  4.472865765  0.000000000     0.151633364  0.111785157 -0.000000000
     0.000000000  0.000000000 16.810110916    -0.000000000  0.000000000  0.059488007
  length of vectors
     5.556937574  5.556937574 16.810110916     0.188384178  0.188384178  0.059488007

VASP's OUTCAR for KSb5O13, relaxed in r2SCAN+D4
  FREE ENERGIE OF THE ION-ELECTRON SYSTEM (eV)
  ---------------------------------------------------
  free  energy   TOTEN  =      -493.62216425 eV
  energy  without entropy=     -493.62216425  energy(sigma->0) =     -493.62216425
  Edisp (eV):   -3.52600
  in kB      -1.91800    -1.94549    -1.78884     0.00000     0.00000     0.00000
  external pressure =       -1.88 kB  Pullay stress =        0.00 kB
 VOLUME and BASIS-vectors are now :
 -----------------------------------------------------------------------------
  energy-cutoff  :      600.00
  volume of cell :      496.64
      direct lattice vectors                 reciprocal lattice vectors
     3.298732999 -4.475201985  0.000000000     0.151573347 -0.111726801  0.000000000
     3.298732999  4.475201985  0.000000000     0.151573347  0.111726801 -0.000000000
     0.000000000  0.000000000 16.821156046    -0.000000000  0.000000000  0.059448946
  length of vectors
     5.559592809  5.559592809 16.821156046     0.188301241  0.188301241  0.059448946

VASP's OUTCAR for KSb5O13, relaxed in r2SCAN+rVV10
  FREE ENERGIE OF THE ION-ELECTRON SYSTEM (eV)
  ---------------------------------------------------
  free  energy   TOTEN  =      -481.07893997 eV
  energy  without entropy=     -481.07893997  energy(sigma->0) =     -481.07893997
  in kB      -2.41086    -2.42461    -2.45821     0.00000     0.00000     0.00000
  external pressure =       -2.43 kB  Pullay stress =        0.00 kB
 VOLUME and BASIS-vectors are now :
 -----------------------------------------------------------------------------
  energy-cutoff  :      600.00
  volume of cell :      496.07
      direct lattice vectors                 reciprocal lattice vectors
     3.297195580 -4.473620237  0.000000000     0.151644022 -0.111766304  0.000000000
     3.297195580  4.473620237  0.000000000     0.151644022  0.111766304 -0.000000000
     0.000000000  0.000000000 16.815543710    -0.000000000  0.000000000  0.059468788
  length of vectors
     5.557407374  5.557407374 16.815543710     0.188381571  0.188381571  0.059468788

VASP's OUTCAR for TlSbO4, relaxed in r2SCAN+D3(BJ)
  FREE ENERGIE OF THE ION-ELECTRON SYSTEM (eV)
  ---------------------------------------------------
  free  energy   TOTEN  =      -443.85970179 eV
  energy  without entropy=     -443.85970179  energy(sigma->0) =     -443.85970179
 Edisp (eV)   -2.62064
  in kB      -1.93511    -1.82426    -1.73087     0.00000     0.00000    -0.11569
  external pressure =       -1.83 kB  Pullay stress =        0.00 kB
 VOLUME and BASIS-vectors are now :
 -----------------------------------------------------------------------------
  energy-cutoff  :      600.00
  volume of cell :      300.64
      direct lattice vectors                 reciprocal lattice vectors
     0.000000000  5.315351450  0.000000000     0.000000000  0.188134314  0.000000000
    -1.402591605 -0.000000000  7.355658483     0.000049106 -0.000000000  0.135959123
     7.689838507  0.000000000 -0.002777429     0.130050699 -0.000000000  0.024798326
  length of vectors
     5.315351450  7.488189028  7.689839009     0.188134314  0.135959132  0.132393887

VASP's OUTCAR for TlSbO4, relaxed in r2SCAN+D4
  FREE ENERGIE OF THE ION-ELECTRON SYSTEM (eV)
  ---------------------------------------------------
  free  energy   TOTEN  =      -443.76323013 eV
  energy  without entropy=     -443.76323013  energy(sigma->0) =     -443.76323013
  Edisp (eV):   -2.52124
  in kB      -1.78664    -1.75233    -1.63810     0.00000     0.00000    -0.12532
  external pressure =       -1.73 kB  Pullay stress =        0.00 kB
 VOLUME and BASIS-vectors are now :
 -----------------------------------------------------------------------------
  energy-cutoff  :      600.00
  volume of cell :      300.98
      direct lattice vectors                 reciprocal lattice vectors
    -0.000000000  5.317128655  0.000000000     0.000000000  0.188071432  0.000000000
    -1.405365411  0.000000000  7.358456784     0.000087880  0.000000000  0.135914844
     7.693524562 -0.000000000 -0.004974507     0.129995491  0.000000000  0.024827375
  length of vectors
     5.317128655  7.491457680  7.693526170     0.188071432  0.135914872  0.132345103

VASP's OUTCAR for TlSbO4, relaxed in r2SCAN+rVV10
  FREE ENERGIE OF THE ION-ELECTRON SYSTEM (eV)
  ---------------------------------------------------
  free  energy   TOTEN  =      -435.27840359 eV
  energy  without entropy=     -435.27840359  energy(sigma->0) =     -435.27840359
  in kB      -3.07146    -2.91715    -2.97411     0.00000     0.00000    -0.01512
  external pressure =       -2.99 kB  Pullay stress =        0.00 kB
 VOLUME and BASIS-vectors are now :
 -----------------------------------------------------------------------------
  energy-cutoff  :      600.00
  volume of cell :      300.51
      direct lattice vectors                 reciprocal lattice vectors
     0.000000000  5.315571757  0.000000000    -0.000000000  0.188126517  0.000000000
    -1.401643194 -0.000000000  7.355267754    -0.000045622  0.000000000  0.135948287
     7.685670854  0.000000000  0.002579175     0.130103939 -0.000000000  0.024793020
  length of vectors
     5.315571757  7.487627620  7.685671287     0.188126517  0.135948295  0.132445192

VASP's OUTCAR for K2Sb4O11, relaxed in r2SCAN+D3(BJ)
  FREE ENERGIE OF THE ION-ELECTRON SYSTEM (eV)
  ---------------------------------------------------
  free  energy   TOTEN  =      -431.60703615 eV
  energy  without entropy=     -431.60703615  energy(sigma->0) =     -431.60703615
 Edisp (eV)   -3.12042
  in kB      -1.62736    -1.91875    -1.71511     0.00000    -0.00000     0.00234
  external pressure =       -1.75 kB  Pullay stress =        0.00 kB
 VOLUME and BASIS-vectors are now :
 -----------------------------------------------------------------------------
  energy-cutoff  :      600.00
  volume of cell :      524.53
      direct lattice vectors                 reciprocal lattice vectors
     0.549532824  0.000000000 -7.150528052    -0.000158562  0.000000000 -0.139861997
     0.000000000 -7.555079087 -0.000000000    -0.051496236 -0.132361288 -0.003957592
    -9.710293527  3.777539544  0.011008599    -0.102992472 -0.000000000 -0.007915184
  length of vectors
     7.171613330  7.555079087 10.419199901     0.139862087  0.142081088  0.103296173

VASP's OUTCAR for K2Sb4O11, relaxed in r2SCAN+D4
  FREE ENERGIE OF THE ION-ELECTRON SYSTEM (eV)
  ---------------------------------------------------
  free  energy   TOTEN  =      -431.03718705 eV
  energy  without entropy=     -431.03718705  energy(sigma->0) =     -431.03718705
  Edisp (eV):   -2.53969
  in kB      -1.89622    -2.07865    -2.09533     0.00000    -0.00000    -0.04793
  external pressure =       -2.02 kB  Pullay stress =        0.00 kB
 VOLUME and BASIS-vectors are now :
 -----------------------------------------------------------------------------
  energy-cutoff  :      600.00
  volume of cell :      526.68
      direct lattice vectors                 reciprocal lattice vectors
     0.554937772  0.000000000 -7.160281487    -0.000248127  0.000000000 -0.139678544
     0.000000000 -7.565145232 -0.000000000    -0.051424472 -0.132185169 -0.003985511
    -9.724336120  3.782572616  0.017274444    -0.102848943 -0.000000000 -0.007971022
  length of vectors
     7.181753749  7.565145232 10.434120326     0.139678765  0.141891788  0.103157367

VASP's OUTCAR for K2Sb4O11, relaxed in r2SCAN+rVV10
  FREE ENERGIE OF THE ION-ELECTRON SYSTEM (eV)
  ---------------------------------------------------
  free  energy   TOTEN  =      -419.94684926 eV
  energy  without entropy=     -419.94684926  energy(sigma->0) =     -419.94684926
  in kB      -1.81828    -1.36984    -1.99379     0.00000     0.00000     0.87372
  external pressure =       -1.73 kB  Pullay stress =        0.00 kB
 VOLUME and BASIS-vectors are now :
 -----------------------------------------------------------------------------
  energy-cutoff  :      600.00
  volume of cell :      524.13
      direct lattice vectors                 reciprocal lattice vectors
     0.554118927  0.000000000 -7.155133896     0.000257925 -0.000000000 -0.139739814
     0.000000000 -7.549689686  0.000000000    -0.051532141 -0.132455775 -0.003990832
    -9.701295637  3.774844843 -0.017906196    -0.103064283 -0.000000000 -0.007981663
  length of vectors
     7.176558288  7.549689686 10.409846841     0.139740052  0.142183054  0.103372885

VASP's OUTCAR for O2 gas, relaxed in r2SCAN+D3(BJ)
  FREE ENERGIE OF THE ION-ELECTRON SYSTEM (eV)
  ---------------------------------------------------
  free  energy   TOTEN  =       -12.04109698 eV
  energy  without entropy=      -12.04109698  energy(sigma->0) =      -12.04109698
 Edisp (eV)   -0.00177
  in kB      -0.03931    -0.03340    -0.06119    -0.00003    -0.00231     0.00131
  external pressure =       -0.04 kB  Pullay stress =        0.00 kB
 VOLUME and BASIS-vectors are now :
 -----------------------------------------------------------------------------
  energy-cutoff  :      600.00
  volume of cell :     1634.34
      direct lattice vectors                 reciprocal lattice vectors
    11.284980000 -0.000000000 -0.000000000     0.088613360 -0.000000000 -0.000000000
     0.000000000 11.338940000  0.000000000     0.000000000  0.088191665 -0.000000000
     0.000000000  0.000000000 12.772320000    -0.000000000 -0.000000000  0.078294311
  length of vectors
    11.284980000 11.338940000 12.772320000     0.088613360  0.088191665  0.078294311

VASP's OUTCAR for O2 gas, relaxed in r2SCAN+D4
  FREE ENERGIE OF THE ION-ELECTRON SYSTEM (eV)
  ---------------------------------------------------
  free  energy   TOTEN  =       -12.04110728 eV
  energy  without entropy=      -12.04110728  energy(sigma->0) =      -12.04110728
  Edisp (eV):   -0.00178
  in kB      -0.03931    -0.03340    -0.06123    -0.00003    -0.00231     0.00130
  external pressure =       -0.04 kB  Pullay stress =        0.00 kB
 VOLUME and BASIS-vectors are now :
 -----------------------------------------------------------------------------
  energy-cutoff  :      600.00
  volume of cell :     1634.34
      direct lattice vectors                 reciprocal lattice vectors
    11.284980000 -0.000000000 -0.000000000     0.088613360 -0.000000000 -0.000000000
     0.000000000 11.338940000  0.000000000     0.000000000  0.088191665 -0.000000000
     0.000000000  0.000000000 12.772320000    -0.000000000 -0.000000000  0.078294311
  length of vectors
    11.284980000 11.338940000 12.772320000     0.088613360  0.088191665  0.078294311

VASP's OUTCAR for O2 gas, relaxed in r2SCAN+rVV10
  FREE ENERGIE OF THE ION-ELECTRON SYSTEM (eV)
  ---------------------------------------------------
  free  energy   TOTEN  =       -11.51831383 eV
  energy  without entropy=      -11.51831383  energy(sigma->0) =      -11.51831383
  in kB      -0.04052    -0.03480    -0.06120    -0.00007    -0.00222     0.00103
  external pressure =       -0.05 kB  Pullay stress =        0.00 kB
 VOLUME and BASIS-vectors are now :
 -----------------------------------------------------------------------------
  energy-cutoff  :      600.00
  volume of cell :     1634.34
      direct lattice vectors                 reciprocal lattice vectors
    11.284980000 -0.000000000 -0.000000000     0.088613360 -0.000000000 -0.000000000
     0.000000000 11.338940000  0.000000000     0.000000000  0.088191665 -0.000000000
     0.000000000  0.000000000 12.772320000     0.000000000 -0.000000000  0.078294311
  length of vectors
    11.284980000 11.338940000 12.772320000     0.088613360  0.088191665  0.078294311
